# HSE06 under pressure for F1-1: Si3SnGeO9

Its self-consistent runs, the preliminary ones and those for corrections included. Energies and band edges depend on the cutoff and k-points, and different programs and functionals share no zero. A gap that is reported also takes in k-points off these meshes
| Program | Functional | Cutoff (eV) | Cell | Å³/atom | k-points | Energy (eV) | Band edges on its mesh (eV) | Pressure (GPa) | Largest force (eV/Å) |
| --- | --- | --- | --- | --- | --- | --- | --- | --- | --- |
| Our DFT code | r2scan+rvv10 | 500 | Sn4Ge4Si12O36 | 14.119 | 29 | −69521.22221 | 4.3246 7.5820 | 0.093 | 0.0006 |
| Our DFT code | r2scan+rvv10 | 500 | Sn4Ge4Si12O36 | 14.261 | 29 | −69521.20628 | 4.2230 7.4560 | −0.292 | 0.0021 |
| Our DFT code | r2scan+rvv10 | 500 | Sn4Ge4Si12O36 | 14.261 | 29 | −69521.21217 | 4.2249 7.4567 | −0.195 | 0.0012 |
| Our DFT code | r2scan+rvv10 | 500 | Sn4Ge4Si12O36 | 14.261 | 29 | −69521.21529 | 4.2076 7.4694 | −0.113 | 0.0006 |
| Our DFT code | r2scan+rvv10 | 500 | Sn4Ge4Si12O36 | 14.119 | 29 | −69521.20747 | 4.3157 7.5893 | 0.166 | 0.0015 |
| Our DFT code | r2scan+rvv10 | 500 | Sn4Ge4Si12O36 | 14.119 | 29 | −69521.21258 | 4.3071 7.5831 | 0.153 | 0.0006 |
| Our DFT code | r2scan+rvv10 | 500 | Sn4Ge4Si12O36 | 14.119 | 29 | −69521.20458 | 4.3630 7.5932 | 0.148 | 0.0010 |
| Our DFT code | r2scan+rvv10 | 500 | Sn4Ge4Si12O36 | 13.840 | 29 | −69521.18786 | 4.5556 7.8173 | 0.632 | 0.0008 |
| Our DFT code | r2scan+rvv10 | 500 | Sn4Ge4Si12O36 | 14.405 | 29 | −69521.20685 | 4.1101 7.3531 | −0.367 | 0.0012 |
| Our DFT code | r2scan+rvv10 | 500 | Sn4Ge4Si12O36 | 13.840 | 29 | −69521.18789 | 4.5555 7.8180 | 0.637 | 0.0008 |
| Our DFT code | r2scan+rvv10 | 500 | Sn4Ge4Si12O36 | 14.405 | 29 | −69521.20697 | 4.1104 7.3523 | −0.374 | 0.0013 |
| Our DFT code | hse06 | 500 | Sn4Ge4Si12O36 | 14.119 | 4 | −69395.15087 | 3.9067 7.9346 |  |  |
| Our DFT code | r2scan+rvv10 | 500 | Sn4Ge4Si12O36 | 13.840 | 10 | −69521.18790 | 4.5553 7.8180 |  |  |
| Our DFT code | r2scan+rvv10 | 500 | Sn4Ge4Si12O36 | 14.119 | 8 | −69521.22229 | 4.3262 7.5820 |  |  |
| Our DFT code | r2scan+rvv10 | 500 | Sn4Ge4Si12O36 | 14.405 | 8 | −69521.20694 | 4.1085 7.3523 |  |  |
| Our DFT code | hse06 | 500 | Sn4Ge4Si12O36 | 13.840 | 4 | −69394.93280 | 4.1507 8.2102 |  |  |
| Our DFT code | hse06 | 500 | Sn4Ge4Si12O36 | 14.119 | 4 | −69395.18467 | 3.9157 7.9771 |  |  |
| Our DFT code | hse06 | 500 | Sn4Ge4Si12O36 | 14.405 | 4 | −69395.38464 | 3.7081 7.7500 |  |  |
